# Local structure and the atoms' vibrations: RbXeF3, polymorph S3

The nominal charges in RbXeF3 are Rb +1, Xe +2 and F -1.

Local structure and the atoms' vibrations of polymorph S3: near contacts, from the learned potential's harmonic phonons
| Pair | Contacts in the primitive cell | Mean length (Å) | Static variance (Å²) | Thermal σ² at 20 K (Å²) | At 300 K | Range of lengths (Å) | Range of σ² at 300 K |
| --- | --- | --- | --- | --- | --- | --- | --- |
| Rb–F from 2.73 Å | 22 | 2.801 | 0.0011 | 0.0069 | 0.0217 | 2.726 to 2.835 | 0.0164 to 0.0247 |
| Rb–F from 3.09 Å | 4 | 3.086 | 0.0000 | 0.0091 | 0.0462 | 3.086 to 3.086 | 0.0462 to 0.0462 |
| Xe–F | 8 | 1.996 | 0.0000 | 0.0020 | 0.0024 | 1.990 to 2.002 | 0.0023 to 0.0024 |

The atoms' vibrations in S3, where β is the reduced partition function ratio for a nominal isotope one unit heavier than the element's mean mass
| Element | Kinetic energy at 300 K (meV) | Mean force constant (N/m) | 1000 ln β per mass unit at 300 K | At 600 K |
| --- | --- | --- | --- | --- |
| F | 44.08 | 86 | 10.26 | 2.70 |
| Rb | 39.42 | 44 | 0.29 | 0.07 |
| Xe | 40.83 | 229 | 0.60 | 0.16 |

Limits and warnings
The motion is harmonic, so the peaks are symmetric. These values have no error bar of their own. In a shaken cell the potential's harmonic forces are 0.99 times r²SCAN+rVV10's, and σ² goes as the inverse square root of that ratio when cold and as its inverse when hot.
With the force constants interpolated between the supercell's own wave vectors, S3 has imaginary modes down to 0.11i THz, which are left out of any sum that meets them. At q = (1/6, −1/42, −1/14) in the conventional cell's reciprocal axes, interpolation gives 0.11i THz, and a supercell that holds that wave vector gives 0.17 THz. So that mode is an artefact of the interpolation.
In S3 50% of the rms force at 600 K isn't harmonic, so its values at that temperature and above are rough.
For Rb in S3 45% of the rms force isn't harmonic at 300 K, so that element's motion is rough from there.
No separate long-range electric term is added to the phonons, so the splitting of longitudinal from transverse optical modes is missing at Γ and rough near it.

Wall time and hardware
The phonons, the pair distributions and the neutron spectra together, in the learned potential, for S3 (20 atoms in the cell): 16 s on one H100 and 20 CPU cores, both shared with up to five other calculations.
